# HSE06 under pressure for F1-1: Cs6KTlZn6Au4Cl24

Its self-consistent runs, the preliminary ones and those for corrections included. Energies and band edges depend on the cutoff and k-points, and different programs and functionals share no zero. A gap that is reported also takes in k-points off these meshes
| Program | Functional | Cutoff (eV) | Cell | Å³/atom | k-points | Energy (eV) | Band edges on its mesh (eV) | Pressure (GPa) | Largest force (eV/Å) |
| --- | --- | --- | --- | --- | --- | --- | --- | --- | --- |
| Our DFT code | r2scan+rvv10 | 500 | Cs6K1Tl1Zn6Au4Cl24 | 29.897 | 20 | −145739.36328 | 2.9085 6.4474 | −0.004 | 0.0027 |
| Our DFT code | r2scan+rvv10 | 500 | Cs6K1Tl1Zn6Au4Cl24 | 30.197 | 20 | −145739.35360 | 2.8207 6.3590 | −0.128 | 0.0012 |
| Our DFT code | r2scan+rvv10 | 500 | Cs6K1Tl1Zn6Au4Cl24 | 30.197 | 20 | −145739.35638 | 2.8116 6.3553 | −0.126 | 0.0014 |
| Our DFT code | r2scan+rvv10 | 500 | Cs6K1Tl1Zn6Au4Cl24 | 30.197 | 20 | −145739.35572 | 2.8138 6.3657 | −0.129 | 0.0018 |
| Our DFT code | r2scan+rvv10 | 500 | Cs6K1Tl1Zn6Au4Cl24 | 29.897 | 20 | −145739.36014 | 2.9128 6.4469 | −0.013 | 0.0010 |
| Our DFT code | r2scan+rvv10 | 500 | Cs6K1Tl1Zn6Au4Cl24 | 29.897 | 20 | −145739.35954 | 2.9063 6.4496 | −0.002 | 0.0018 |
| Our DFT code | r2scan+rvv10 | 500 | Cs6K1Tl1Zn6Au4Cl24 | 29.897 | 20 | −145739.35940 | 2.9094 6.4487 | −0.015 | 0.0017 |
| Our DFT code | r2scan+rvv10 | 500 | Cs6K1Tl1Zn6Au4Cl24 | 29.305 | 20 | −145739.34286 | 3.0997 6.6283 | 0.273 | 0.0025 |
| Our DFT code | r2scan+rvv10 | 500 | Cs6K1Tl1Zn6Au4Cl24 | 30.501 | 20 | −145739.34369 | 2.7233 6.2724 | −0.239 | 0.0017 |
| Our DFT code | hse06 | 500 | Cs6K1Tl1Zn6Au4Cl24 | 29.897 | 3 | −145543.40146 | 2.4113 6.8454 |  |  |
| Our DFT code | r2scan+rvv10 | 500 | Cs6K1Tl1Zn6Au4Cl24 | 29.305 | 7 | −145739.34277 | 3.1065 6.6283 |  |  |
| Our DFT code | r2scan+rvv10 | 500 | Cs6K1Tl1Zn6Au4Cl24 | 29.897 | 7 | −145739.36318 | 2.9147 6.4474 |  |  |
| Our DFT code | r2scan+rvv10 | 500 | Cs6K1Tl1Zn6Au4Cl24 | 30.501 | 7 | −145739.34363 | 2.7289 6.2724 |  |  |
| Our DFT code | hse06 | 500 | Cs6K1Tl1Zn6Au4Cl24 | 29.305 | 3 | −145543.15246 | 2.6019 7.0390 |  |  |
| Our DFT code | hse06 | 500 | Cs6K1Tl1Zn6Au4Cl24 | 29.897 | 3 | −145543.40102 | 2.4127 6.8582 |  |  |
| Our DFT code | hse06 | 500 | Cs6K1Tl1Zn6Au4Cl24 | 30.501 | 3 | −145543.60656 | 2.2298 6.6825 |  |  |
